# Phonons of SnO2 in DFT: Sn5PbCO4

Calculated with VASP (r²SCAN+rVV10) and phonopy.

## The displacements

| Run | Atom | Displacement (Å) | Energy above the undisplaced cell (meV) | Restoring force over displacement (eV/Å²) | Electronic steps |
| --- | --- | --- | --- | --- | --- |
| 1 | O 1 | 0.0000 0.0190 −0.0064 | 3.82 | 14.832 | 12 |
| 2 | O 1 | 0.0179 −0.0089 0.0000 | 5.28 | 23.077 | 17 |
| 3 | O 1 | −0.0089 0.0000 −0.0179 | 4.08 | 16.462 | 11 |
| 4 | O 14 | 0.0000 0.0190 −0.0064 | 3.66 | 14.817 | 18 |
| 5 | O 14 | 0.0179 −0.0089 0.0000 | 2.05 | 6.467 | 15 |
| 6 | O 14 | −0.0089 0.0000 −0.0179 | 4.07 | 16.457 | 11 |
| 7 | Sn 53 | 0.0000 0.0190 −0.0064 | 5.54 | 23.846 | 22 |
| 8 | Sn 53 | 0.0179 −0.0089 0.0000 | 4.92 | 20.533 | 18 |
| 9 | Sn 53 | −0.0089 0.0000 −0.0179 | 7.05 | 31.394 | 11 |
| 10 | Sn 66 | 0.0000 0.0190 −0.0064 | 5.52 | 23.692 | 18 |
| 11 | Sn 66 | 0.0179 −0.0089 0.0000 | 5.73 | 24.812 | 12 |
| 12 | Sn 66 | −0.0089 0.0000 −0.0179 | 7.05 | 31.311 | 12 |
| 13 | O 1 | 0.0000 −0.0190 0.0064 | 3.67 | 14.766 | 12 |
| 14 | O 1 | −0.0179 0.0089 0.0000 | 5.41 | 22.509 | 17 |
| 15 | O 1 | 0.0089 0.0000 0.0179 | 3.91 | 15.662 | 12 |
| 16 | O 14 | 0.0000 −0.0190 0.0064 | 3.81 | 14.820 | 13 |
| 17 | O 14 | −0.0179 0.0089 0.0000 | 2.10 | 6.443 | 16 |
| 18 | O 14 | 0.0089 0.0000 0.0179 | 3.92 | 15.650 | 13 |
| 19 | Sn 53 | 0.0000 −0.0190 0.0064 | 5.56 | 23.780 | 11 |
| 20 | Sn 53 | −0.0179 0.0089 0.0000 | 4.89 | 20.571 | 11 |
| 21 | Sn 53 | 0.0089 0.0000 0.0179 | 7.09 | 31.392 | 19 |
| 22 | Sn 66 | 0.0000 −0.0190 0.0064 | 5.52 | 23.701 | 14 |
| 23 | Sn 66 | −0.0179 0.0089 0.0000 | 5.76 | 24.761 | 20 |
| 24 | Sn 66 | 0.0089 0.0000 0.0179 | 7.04 | 31.284 | 24 |

## The run that the report quotes

```
DAV:   5    -0.108341627568E+04    0.12449E-01   -0.29980E-02 12408   0.295E+00    0.814E-01
DAV:   6    -0.108341451987E+04    0.17558E-02   -0.15075E-02 13040   0.102E+00    0.232E-01
DAV:   7    -0.108341450081E+04    0.19055E-04   -0.22154E-03 12112   0.376E-01    0.500E-02
DAV:   8    -0.108341445003E+04    0.50780E-04   -0.41089E-04 12944   0.162E-01    0.217E-02
DAV:   9    -0.108341443696E+04    0.13075E-04   -0.10164E-04 10424   0.121E-01    0.211E-02
DAV:  10    -0.108341442742E+04    0.95331E-05   -0.55654E-06  5648   0.765E-02    0.101E-02
DAV:  11    -0.108341442548E+04    0.19437E-05   -0.26628E-06  5240   0.340E-02
   1 F= -.10834144E+04 E0= -.10834144E+04  d E =-.756179E-20
```

```
  FREE ENERGIE OF THE ION-ELECTRON SYSTEM (eV)
  ---------------------------------------------------
  free  energy   TOTEN  =     -1083.41442548 eV

  energy  without entropy=    -1083.41442548  energy(sigma->0) =    -1083.41442548
 POSITION                                       TOTAL-FORCE (eV/Angst)
 -----------------------------------------------------------------------------------
      5.66870     -0.92183     -8.00116        -0.051507      0.041053     -0.107167
      5.66870     -0.92183     -4.80070         0.006960     -0.004527      0.016674
      5.66870     -0.92183     -1.60023         0.011102     -0.002914      0.002246
      0.92183     -0.92183     -8.00116         0.007586     -0.006154     -0.007417
      0.92183      3.82503     -8.00116         0.005891     -0.005974     -0.001161
      0.92183      3.82503     -4.80070         0.001646     -0.000984      0.010328
      0.92183      3.82503     -1.60023         0.011940     -0.022080     -0.081287
      5.66870      3.82503     -8.00116         0.001148      0.002080      0.002194
      5.66870      3.82503     -4.80070         0.003782     -0.001678      0.005486
      0.92183      3.82503    -11.20163         0.007028     -0.006586     -0.002995
      0.92183     -0.92183     -4.80070         0.002595     -0.001505      0.003194
      0.92183      8.57190     -4.80070         0.002225     -0.004078      0.001602
     -3.82503      8.57190    -11.20163        -0.001815     -0.002613     -0.006871
     -1.45160      3.29527     -9.60139         0.009454      0.000500     -0.016878
     -1.45160      3.29527     -6.40093         0.015659      0.005171      0.013229
      8.04213     -1.45160     -3.20046         0.015130      0.018113      0.016018
      3.29527     -1.45160     -9.60140        -0.037192     -0.028171     -0.034751
      3.29527      3.29527     -9.60140         0.001050     -0.001945     -0.017066
      3.29527      3.29527     -6.40093         0.002358      0.010177      0.007163
      3.29527      3.29527     -3.20046        -0.003483      0.003970      0.005526
     -1.45160      8.04213     -9.60139         0.010653      0.010192     -0.000530
     -1.45160      8.04213     -6.40093         0.007723      0.007643      0.005135
      8.04213      3.29527     -3.20046         0.003498     -0.006868      0.008675
      3.29527     -1.45160     -6.40093        -0.010976     -0.007642      0.005686
      3.29527     -1.45160     -3.20047         0.002969      0.003365      0.004648
     -1.45160     -1.45160     -9.60139         0.001260      0.000757     -0.002160
     -3.29527      1.45160     -9.60140        -0.005814     -0.009739     -0.017242
      6.19847     -3.29527     -6.40093        -0.003312     -0.014119      0.008871
      6.19847     -3.29527     -3.20047         0.001222      0.000837      0.004804
      6.19847      6.19847     -3.20047         0.003961      0.002977     -0.000866
      1.45160      1.45160     -9.60140         0.003024     -0.007502     -0.016806
      1.45160      1.45160     -6.40093        -0.010067     -0.003383      0.006297
      1.45160      1.45160     -3.20046        -0.004033      0.002764      0.006736
     -3.29527      6.19847     -9.60140        -0.043364     -0.035036     -0.035457
      6.19847      1.45160     -6.40093         0.007851      0.010203      0.015745
      6.19847      1.45160     -3.20047         0.008753     -0.002938      0.012360
      1.45160      6.19847     -9.60139        -0.005063     -0.006263     -0.002882
      1.45160      6.19847     -6.40093        -0.004040     -0.003888      0.003525
      1.45160      6.19847     -3.20046        -0.018054     -0.015350      0.004961
     -0.92183      0.92183     -8.00116        -0.000083      0.001154     -0.003489
     -0.92183      0.92183     -4.80070        -0.003110      0.005902      0.005429
      8.57190     -3.82503     -1.60023        -0.005570      0.008862      0.002024
      3.82503     -3.82503     -8.00116        -0.008819      0.003878     -0.006879
      3.82503      0.92183     -8.00116         0.002437     -0.012708     -0.078692
      3.82503      0.92183     -4.80070        -0.004863      0.006640      0.010145
      3.82503      0.92183     -1.60023        -0.000601      0.001546     -0.001708
     -0.92183      5.66870     -8.00116         0.004008      0.003348      0.002357
     -0.92183      5.66870     -4.80070        -0.000335      0.002160      0.016564
      3.82503      0.92183    -11.20163        -0.067135      0.057577     -0.122334
      3.82503      5.66870     -8.00116        -0.004531      0.001857      0.001264
      3.82503      5.66870     -4.80070        -0.004772      0.004406      0.002864
     -0.92183      5.66870    -11.20163         0.000036      0.000114     -0.007505
      4.73800      0.00000     -9.61932         0.199691      0.023618      0.601688
      4.74687      0.00000     -6.40093         0.020328     -0.010718     -0.113413
      4.74687     -0.00000     -3.20047        -0.006674     -0.002782     -0.011911
     -0.00000      0.00000     -9.60139        -0.009936      0.003543      0.008529
      0.00000      4.74687     -9.60139        -0.010266      0.000382      0.005884
      0.00000      4.74687     -6.40093        -0.008192     -0.004299     -0.010371
      0.00000      4.74687     -3.20046         0.021890     -0.010970     -0.112645
      4.74687      4.74687     -9.60140         0.011833      0.006513      0.007009
      4.74687      4.74687     -6.40093        -0.003859     -0.007547     -0.005764
      4.74687      4.74687     -3.20047        -0.000371     -0.000898     -0.000595
      0.00000     -0.00000     -6.40093         0.001032      0.001205     -0.000335
      0.00000      0.00000     -3.20046        -0.003592     -0.007139     -0.008868
      0.00000      0.00000      0.00000         0.010199      0.006428      0.005427
     -2.37343      2.37343     -8.00116        -0.044342      0.046383      0.002075
      7.12030     -2.37343     -4.80070        -0.012522     -0.003384     -0.022434
      7.12030     -2.37343     -1.60023        -0.022514     -0.028306     -0.010796
      2.37343     -2.37343     -8.00116         0.002934      0.001300      0.029114
      2.37343      2.37343     -8.00116         0.026252     -0.019834      0.014755
      2.37343      2.37343     -4.80070         0.004380     -0.007275     -0.012252
      2.37343      2.37343     -1.60023         0.024641     -0.020057      0.015822
     -2.37343      7.12030     -8.00116        -0.021589     -0.025914     -0.010348
      7.12030      2.37343     -4.80070        -0.010424     -0.000558     -0.022115
      2.37343      2.37343    -11.20163        -0.045273      0.048078      0.001296
      2.37343     -2.37343     -4.80070         0.003796      0.003339     -0.008235
      2.37343      7.12030     -4.80070         0.005281      0.003758     -0.009699
     -2.37343      7.12030    -11.20163         0.002886      0.002530      0.028574
 -----------------------------------------------------------------------------------
    total drift:                                0.000348      0.000554      0.003773
```

## Frequencies at the wave vectors that the supercell holds, in THz

(0.231, 0.308, −0.385): 2.92 3.91 5.10 5.65 6.65 7.09 7.20 7.53 9.22 9.75 15.09 15.38 15.77 16.48 18.00 18.69 22.04 22.47

(0.308, 0.077, 0.154): 3.15 3.46 5.84 5.98 6.51 7.27 7.69 7.87 8.35 9.84 15.93 16.04 16.23 17.23 18.12 19.99 20.36 22.27

(−0.077, 0.231, 0.462): 3.24 3.68 4.05 4.48 5.91 6.03 7.46 7.67 10.39 10.58 14.15 14.25 15.68 15.95 18.29 18.36 22.73 22.85

(0.462, −0.385, 0.231): 3.48 3.73 5.07 5.66 7.23 7.46 7.77 8.10 9.35 9.71 14.74 15.64 16.87 16.94 18.19 18.96 21.55 21.69

(−0.385, 0.154, 0.308): 3.48 4.12 4.85 5.78 6.87 7.46 7.90 8.68 8.93 9.35 14.95 15.88 16.58 16.82 18.41 19.53 21.20 21.88

(−0.154, 0.462, −0.077): 3.80 4.16 4.87 5.04 6.12 6.37 7.06 7.20 9.83 10.06 14.65 14.68 15.56 15.81 18.64 18.81 22.51 22.64

Further known sources of error: the phonons' missing dipole–dipole term.
